# Tests for magnetic moments: Mg5Sn4O2F14

The nominal charges in Mg5Sn4O2F14 are Mg +2, Sn +2, O -2 and F -1.

Our DFT code, spin-polarised r²SCAN, polymorph F2 (state F2-1), seeded moments: parallel (some lines and columns)
Crystal: 50 atoms, lattice volume = 673.518 Å³
Starting moments: Σ|m| = 50 μB on 50 of 50 sites
SCF iter   1: F=-92521.150983 eV  dr2=9.99e1  M=0.000 μB ∫|m|=6.937 μB
SCF iter   2: F=-92572.455809 eV  dr2=2.05e1  M=0.000 μB ∫|m|=4.890 μB
SCF iter  10: F=-92580.325010 eV  dr2=7.06e-5  M=0.000 μB ∫|m|=0.065 μB
SCF iter  18: F=-92580.325189 eV  dr2=7.58e-11  M=0.000 μB ∫|m|=0.000 μB
SCF converged after 18 iterations
Magnetization: 0.0000 μB (216.0000 up, 216.0000 down)
Absolute magnetization: 0.0001 μB (∫|ρ↑−ρ↓|, with the PAW one-centre terms)
E sigma→0 (E₀):  -92580.325189 eV

Our DFT code, spin-polarised r²SCAN, polymorph F2 (state F2-1), seeded moments: opposed 1 (some lines and columns)
Crystal: 50 atoms, lattice volume = 673.518 Å³
Starting moments: Σ|m| = 50 μB on 50 of 50 sites
SCF iter   1: F=-92518.766152 eV  dr2=1.01e2  M=0.000 μB ∫|m|=7.612 μB
SCF iter   2: F=-92572.089572 eV  dr2=2.04e1  M=0.000 μB ∫|m|=5.621 μB
SCF iter  10: F=-92580.324962 eV  dr2=1.20e-4  M=0.000 μB ∫|m|=0.067 μB
SCF iter  19: F=-92580.325189 eV  dr2=1.10e-11  M=0.000 μB ∫|m|=0.000 μB
SCF converged after 19 iterations
Magnetization: 0.0000 μB (216.0000 up, 216.0000 down)
Absolute magnetization: 0.0001 μB (∫|ρ↑−ρ↓|, with the PAW one-centre terms)
E sigma→0 (E₀):  -92580.325189 eV

Our DFT code, spin-polarised r²SCAN, polymorph F2 (state F2-1), seeded moments: opposed 2 (some lines and columns)
Crystal: 50 atoms, lattice volume = 673.518 Å³
Starting moments: Σ|m| = 50 μB on 50 of 50 sites
SCF iter   1: F=-92519.198394 eV  dr2=1.01e2  M=0.000 μB ∫|m|=7.364 μB
SCF iter   2: F=-92572.131214 eV  dr2=2.04e1  M=0.000 μB ∫|m|=5.411 μB
SCF iter  11: F=-92580.325120 eV  dr2=3.76e-5  M=0.000 μB ∫|m|=0.028 μB
SCF iter  20: F=-92580.325189 eV  dr2=9.46e-12  M=0.000 μB ∫|m|=0.000 μB
SCF converged after 20 iterations
Magnetization: 0.0000 μB (216.0000 up, 216.0000 down)
Absolute magnetization: 0.0000 μB (∫|ρ↑−ρ↓|, with the PAW one-centre terms)
E sigma→0 (E₀):  -92580.325189 eV

Our DFT code, spin-polarised r²SCAN, polymorph S29, seeded moments: parallel (some lines and columns)
Crystal: 50 atoms, lattice volume = 679.739 Å³
Starting moments: Σ|m| = 50 μB on 50 of 50 sites
SCF iter   1: F=-92519.853764 eV  dr2=1.02e2  M=0.000 μB ∫|m|=6.970 μB
SCF iter   2: F=-92572.130214 eV  dr2=2.11e1  M=0.000 μB ∫|m|=4.904 μB
SCF iter  10: F=-92580.423702 eV  dr2=1.09e-4  M=0.000 μB ∫|m|=0.082 μB
SCF iter  18: F=-92580.423967 eV  dr2=8.87e-11  M=0.000 μB ∫|m|=0.000 μB
SCF converged after 18 iterations
Magnetization: 0.0000 μB (216.0000 up, 216.0000 down)
Absolute magnetization: 0.0001 μB (∫|ρ↑−ρ↓|, with the PAW one-centre terms)
E sigma→0 (E₀):  -92580.423967 eV

Our DFT code, spin-polarised r²SCAN, polymorph S29, seeded moments: opposed 1 (some lines and columns)
Crystal: 50 atoms, lattice volume = 679.739 Å³
Starting moments: Σ|m| = 50 μB on 50 of 50 sites
SCF iter   1: F=-92517.688711 eV  dr2=1.04e2  M=0.000 μB ∫|m|=7.556 μB
SCF iter   2: F=-92571.756182 eV  dr2=2.10e1  M=0.000 μB ∫|m|=5.556 μB
SCF iter  10: F=-92580.423624 eV  dr2=1.72e-4  M=0.000 μB ∫|m|=0.087 μB
SCF iter  19: F=-92580.423967 eV  dr2=1.39e-11  M=0.000 μB ∫|m|=0.000 μB
SCF converged after 19 iterations
Magnetization: 0.0000 μB (216.0000 up, 216.0000 down)
Absolute magnetization: 0.0001 μB (∫|ρ↑−ρ↓|, with the PAW one-centre terms)
E sigma→0 (E₀):  -92580.423967 eV

Our DFT code, spin-polarised r²SCAN, polymorph S29, seeded moments: opposed 2 (some lines and columns)
Crystal: 50 atoms, lattice volume = 679.739 Å³
Starting moments: Σ|m| = 50 μB on 50 of 50 sites
SCF iter   1: F=-92517.615305 eV  dr2=1.04e2  M=0.000 μB ∫|m|=7.349 μB
SCF iter   2: F=-92571.799683 eV  dr2=2.10e1  M=0.000 μB ∫|m|=5.365 μB
SCF iter  10: F=-92580.423615 eV  dr2=1.60e-4  M=0.000 μB ∫|m|=0.089 μB
SCF iter  19: F=-92580.423967 eV  dr2=1.11e-11  M=0.000 μB ∫|m|=0.000 μB
SCF converged after 19 iterations
Magnetization: 0.0000 μB (216.0000 up, 216.0000 down)
Absolute magnetization: 0.0001 μB (∫|ρ↑−ρ↓|, with the PAW one-centre terms)
E sigma→0 (E₀):  -92580.423967 eV

Our DFT code, spin-polarised r²SCAN, polymorph S58, seeded moments: parallel (some lines and columns)
Crystal: 25 atoms, lattice volume = 340.564 Å³
Starting moments: Σ|m| = 25 μB on 25 of 25 sites
SCF iter   1: F=-46261.208920 eV  dr2=5.01e1  M=0.000 μB ∫|m|=3.450 μB
SCF iter   2: F=-46285.877651 eV  dr2=1.10e1  M=0.000 μB ∫|m|=2.444 μB
SCF iter  10: F=-46290.194047 eV  dr2=4.09e-5  M=0.000 μB ∫|m|=0.034 μB
SCF iter  18: F=-46290.194140 eV  dr2=3.26e-11  M=0.000 μB ∫|m|=0.000 μB
SCF converged after 18 iterations
Magnetization: 0.0000 μB (108.0000 up, 108.0000 down)
Absolute magnetization: 0.0000 μB (∫|ρ↑−ρ↓|, with the PAW one-centre terms)
E sigma→0 (E₀):  -46290.194140 eV

Our DFT code, spin-polarised r²SCAN, polymorph S58, seeded moments: opposed 1 (some lines and columns)
Crystal: 25 atoms, lattice volume = 340.564 Å³
Starting moments: Σ|m| = 25 μB on 25 of 25 sites
SCF iter   1: F=-46260.190960 eV  dr2=5.07e1  M=0.000 μB ∫|m|=3.761 μB
SCF iter   2: F=-46285.673029 eV  dr2=1.10e1  M=0.000 μB ∫|m|=2.784 μB
SCF iter  10: F=-46290.193994 eV  dr2=7.04e-5  M=0.000 μB ∫|m|=0.041 μB
SCF iter  19: F=-46290.194140 eV  dr2=4.98e-12  M=0.000 μB ∫|m|=0.000 μB
SCF converged after 19 iterations
Magnetization: 0.0000 μB (108.0000 up, 108.0000 down)
Absolute magnetization: 0.0000 μB (∫|ρ↑−ρ↓|, with the PAW one-centre terms)
E sigma→0 (E₀):  -46290.194140 eV

Our DFT code, spin-polarised r²SCAN, polymorph S58, seeded moments: opposed 2 (some lines and columns)
Crystal: 25 atoms, lattice volume = 340.564 Å³
Starting moments: Σ|m| = 25 μB on 25 of 25 sites
SCF iter   1: F=-46260.245531 eV  dr2=5.07e1  M=0.000 μB ∫|m|=3.623 μB
SCF iter   2: F=-46285.711090 eV  dr2=1.09e1  M=0.000 μB ∫|m|=2.684 μB
SCF iter  10: F=-46290.194010 eV  dr2=6.52e-5  M=0.000 μB ∫|m|=0.038 μB
SCF iter  18: F=-46290.194140 eV  dr2=3.80e-11  M=0.000 μB ∫|m|=0.000 μB
SCF converged after 18 iterations
Magnetization: 0.0000 μB (108.0000 up, 108.0000 down)
Absolute magnetization: 0.0000 μB (∫|ρ↑−ρ↓|, with the PAW one-centre terms)
E sigma→0 (E₀):  -46290.194140 eV
